# Thermal conductivity of the lattice: K4CrIr2O8, polymorph S6

The nominal charges in K4CrIr2O8 are K +1, Cr +4, Ir +4 and O -2.

Thermal conductivity of the lattice of polymorph S6, from three-phonon and isotope scattering in the learned potential (phono3py, relaxation times, with the terms between branches)
| T (K) | Mean over directions (W/(m K)) | Share from coherence between branches |
| --- | --- | --- |
| 100 | 2.11 | 9% |
| 200 | 1.43 | 21% |
| 300 | 1.16 | 28% |
| 600 | 0.835 | 44% |
| 900 | 0.702 | 54% |

At 300 K, in W/(m K)
| Mean | Error bar | Along a | Along b | Along c | Mean with 30 nm grains |
| --- | --- | --- | --- | --- | --- |
| 1.2 | ±0.5 | 2.72 | 0.398 | 0.402 | 1.04 |

Sources of the error bar of S6, added in quadrature
| Source | Arithmetic | Change (W/(m K)) |
| --- | --- | --- |
| Mesh, carried on to an endless one | (1.162 − 0.970)/(∛(180/72) − 1) | 0.538 |
| Range of the constants | 0.997 − 0.970 | 0.027 |

Diffusivity κ/C and effusivity √(κC) of S6, from the mean conductivity and the harmonic heat capacity
| T (K) | κ (W/(m K)) | C (MJ/(m³ K)) | Diffusivity (mm²/s) | Effusivity (W √s/(m² K)) |
| --- | --- | --- | --- | --- |
| 100 | 2.11 | 1.08 | 1.96 | 1510 |
| 300 | 1.16 | 1.85 | 0.629 | 1470 |
| 600 | 0.835 | 2.15 | 0.388 | 1340 |

The modes of S6 at 300 K, with medians weighted by the heat carried as particles
| Median frequency (THz) | Speed (km/s) | Lifetime (ps) | Mean free path (nm) |
| --- | --- | --- | --- |
| 2.0 | 2.01 | 1.6 | 3.1 |

Anharmonicity of S6
| T (K) | Width ÷ frequency, capped at 100%, mean by heat capacity | Heat capacity in overdamped modes | Anharmonic share of the rms force |
| --- | --- | --- | --- |
| 100 | 1.8% | 0.0% | 18% |
| 300 | 4.4% | 0.0% | 30% |
| 600 | 8.0% | 0.0% | 43% |

Limits and warnings
The bar is the mean's alone, and covers the mesh and the range of the third-order constants, but those constants weren't tested against DFT for S6. It doesn't cover the harmonic supercell's size, four-phonon scattering, the shift of frequencies with temperature or defects, which may matter more.
In S6 a coarser mesh changes the value at 300 K by −17%, so it isn't converged to better than that.
This is the lattice's part alone. If it is a metal, as in the DFT that relaxed it, the electrons carry heat too and scatter the phonons, and both are left out.
The potential has no spins, so magnetic order, its heat capacity and its coupling to the lattice are left out.
In S6 43% of the rms force at 600 K isn't harmonic, so its values at that temperature and above are rough.
For K in S6 41% of the rms force isn't harmonic at 300 K, so that element's motion is rough from there.
No separate long-range electric term is added to the phonons, so the splitting of longitudinal from transverse optical modes is missing at Γ and rough near it.
The values are for a perfect crystal, and assume that the phase survives at each temperature.

Wall time and hardware
The test of anharmonicity, the third-order constants and phono3py's three runs, in the learned potential, for S6 (30 atoms in the cell): 641 s on one H100 and 20 CPU cores, both shared with up to five other calculations.


